# A search for the easiest hydrolysis for F1-1: Cs6SrCaEuHg2PbCl18

Its self-consistent runs, the preliminary ones and those for corrections included. Energies and band edges depend on the cutoff and k-points, and different programs and functionals share no zero
| Program | Functional | Cutoff (eV) | Cell | Å³/atom | k-points | Energy (eV) | Pressure (GPa) | Largest force (eV/Å) |
| --- | --- | --- | --- | --- | --- | --- | --- | --- |
| VASP | r2scan+rvv10 (spin) | 500 | Cl10Eu4 | 25.469 | 6 | −250.91174 |  | 0.0687 |
| VASP | r2scan+rvv10 (spin) | 600 | Cl10Eu4 | 24.952 | 12 | −251.00102 | −0.020 | 0.0089 |
| VASP | r2scan+rvv10 (spin) | 500 | Cl10Eu4 | 24.952 | 17 | −250.91765 |  | 0.0137 |
| VASP | r2scan+rvv10 (spin) | 500 | Cl10Eu4 | 24.952 | 17 | −250.93567 |  | 0.0099 |
| VASP | r2scan+rvv10 (spin) | 500 | Cl10Eu4 | 24.952 | 17 | −250.92375 |  | 0.0104 |
| VASP | r2scan+rvv10 (spin) | 500 | Cl10Eu4 | 24.952 | 17 | −250.91380 |  | 0.0112 |
| VASP | r2scan+rvv10 (spin) | 600 | Cl10Eu4 | 24.952 | 50 | −251.00104 | 0.069 | 0.0091 |
| VASP | r2scan+rvv10 (spin) | 500 | Hg2Cl2 | 28.271 | 12 | −111.72820 |  | 0.0287 |
| VASP | r2scan+rvv10 | 600 | Hg2Cl2 | 26.911 | 8 | −111.76092 | −0.021 | 0.0008 |
| VASP | r2scan+rvv10 | 600 | Hg2Cl2 | 26.911 | 27 | −111.76523 | 0.081 | 0.0091 |
| VASP | r2scan+rvv10 (spin) | 500 | Cs3Ca2Cl7 | 34.014 | 6 | −173.65631 |  | 0.0174 |
| VASP | r2scan+rvv10 | 600 | Cs3Ca2Cl7 | 33.076 | 3 | −173.69367 | 0.016 | 0.0057 |
| VASP | r2scan+rvv10 | 600 | Cs3Ca2Cl7 | 33.076 | 12 | −173.69771 | 0.052 | 0.0048 |
| VASP | r2scan+rvv10 (spin) | 500 | Cs9Hg9Cl27 | 33.381 | 3 | −895.74312 |  | 0.1172 |
| VASP | r2scan+rvv10 | 600 | Cs9Hg9Cl27 | 30.974 | 2 | −896.28238 | 0.041 | 0.0135 |
| VASP | r2scan+rvv10 | 600 | Cs9Hg9Cl27 | 30.974 | 6 | −896.29569 | 0.075 | 0.0198 |
| VASP | r2scan+rvv10 (spin) | 500 | Cs8Pb2Cl12 | 38.273 | 4 | −436.10275 |  | 0.0208 |
| VASP | r2scan+rvv10 | 600 | Cs8Pb2Cl12 | 36.974 | 2 | −436.16967 | 0.024 | 0.0078 |
| VASP | r2scan+rvv10 | 600 | Cs8Pb2Cl12 | 36.974 | 8 | −436.17145 | 0.057 | 0.0096 |
| VASP | r2scan+rvv10 (spin) | 500 | Cs2Pb4Cl10 | 31.418 | 5 | −359.18759 |  | 0.0124 |
| VASP | r2scan+rvv10 | 600 | Cs2Pb4Cl10 | 29.611 | 4 | −359.29524 | 0.028 | 0.0012 |
| VASP | r2scan+rvv10 | 600 | Cs2Pb4Cl10 | 29.611 | 12 | −359.29853 | 0.067 | 0.0021 |
| VASP | r2scan+rvv10 (spin) | 500 | Sr8Cs4Cl20 | 29.747 | 5 | −465.35392 |  | 0.0414 |
| VASP | r2scan+rvv10 | 600 | Sr8Cs4Cl20 | 28.901 | 3 | −465.44732 | 0.005 | 0.0069 |
| VASP | r2scan+rvv10 | 600 | Sr8Cs4Cl20 | 28.901 | 11 | −465.45145 | 0.061 | 0.0065 |
| VASP | r2scan+rvv10 (spin) | 500 | Cs1Ca1Cl3 | 31.678 | 13 | −68.51981 |  | 0.0260 |
| VASP | r2scan+rvv10 | 600 | Cs1Ca1Cl3 | 30.913 | 9 | −68.52860 | 0.010 | 0.0073 |
| VASP | r2scan+rvv10 | 600 | Cs1Ca1Cl3 | 30.913 | 44 | −68.53959 | 0.016 | 0.0076 |
| VASP | r2scan+rvv10 (spin) | 500 | Cs2Hg1Cl4 | 35.079 | 8 | −136.21806 |  | 0.0191 |
| VASP | r2scan+rvv10 | 600 | Cs2Hg1Cl4 | 34.041 | 5 | −136.23452 | 0.016 | 0.0030 |
| VASP | r2scan+rvv10 | 600 | Cs2Hg1Cl4 | 34.041 | 18 | −136.24742 | 0.041 | 0.0038 |
| VASP | r2scan+rvv10 | 600 | O1H2 | 650.000 | 1 | −15.06425 | −0.002 | 0.0013 |
| VASP | r2scan+rvv10 | 600 | O1H2 | 650.000 | 1 | −15.06426 | −0.002 | 0.0012 |
| VASP | r2scan+rvv10 | 600 | Cl1H1 | 975.000 | 1 | −10.09776 | −0.000 | 0.0006 |
| VASP | r2scan+rvv10 | 600 | Cl1H1 | 975.000 | 1 | −10.09773 | −0.000 | 0.0006 |
| VASP | r2scan+rvv10 (spin) | 500 | Eu2H4Cl2O4 | 12.252 | 14 | −150.95626 |  | 0.1059 |
| VASP | r2scan+rvv10 (spin) | 600 | Eu2H4Cl2O4 | 11.950 | 14 | −151.01936 | −0.051 | 0.0171 |
| VASP | r2scan+rvv10 (spin) | 600 | Eu2H4Cl2O4 | 11.950 | 64 | −151.01948 | −0.246 | 0.0169 |
| VASP | r2scan+rvv10 (spin) | 500 | Eu2H4Cl2O4 | 11.950 | 22 | −150.98220 |  | 0.0700 |
| VASP | r2scan+rvv10 (spin) | 500 | Eu2H4Cl2O4 | 11.950 | 22 | −150.98098 |  | 0.0651 |
| VASP | r2scan+rvv10 (spin) | 500 | Eu4H8Cl4O8 | 11.950 | 16 | −301.95974 |  | 0.0638 |
| VASP | r2scan+rvv10 (spin) | 500 | Eu2H4Cl2O4 | 11.950 | 28 | −150.98070 |  | 0.0662 |
| VASP | r2scan+rvv10 (spin) | 600 | Eu2H4Cl2O4 | 11.950 | 46 | −151.02064 | −0.018 | 0.0188 |
| VASP | r2scan+rvv10 (spin) | 500 | Cs2Ca1Cl4 | 35.715 | 8 | −105.11300 |  | 0.0117 |
| VASP | r2scan+rvv10 | 600 | Cs2Ca1Cl4 | 34.761 | 6 | −105.13244 | 0.006 | 0.0049 |
| VASP | r2scan+rvv10 | 600 | Cs2Ca1Cl4 | 34.761 | 18 | −105.13462 | 0.046 | 0.0050 |
| VASP | r2scan+rvv10 (spin) | 500 | Cs1Ca1Cl3 | 31.612 | 9 | −68.52266 |  | 0.0028 |
| VASP | r2scan+rvv10 | 600 | Cs1Ca1Cl3 | 30.878 | 6 | −68.53673 | 0.002 | 0.0006 |
| VASP | r2scan+rvv10 | 600 | Cs1Ca1Cl3 | 30.878 | 24 | −68.53969 | 0.051 | 0.0006 |
| VASP | r2scan+rvv10 (spin) | 500 | Cs12Hg4Cl20 | 36.465 | 4 | −691.09838 |  | 0.0801 |
| VASP | r2scan+rvv10 | 600 | Cs12Hg4Cl20 | 34.836 | 3 | −691.29934 | 0.009 | 0.0058 |
| VASP | r2scan+rvv10 | 600 | Cs12Hg4Cl20 | 34.836 | 10 | −691.30160 | 0.054 | 0.0037 |
| VASP | r2scan+rvv10 (spin) | 500 | Eu4H8Cl4O8 | 12.706 | 8 | −301.69296 |  | 0.2370 |
| VASP | r2scan+rvv10 (spin) | 600 | Eu4H8Cl4O8 | 11.992 | 8 | −301.95062 | 0.008 | 0.0322 |
| VASP | r2scan+rvv10 (spin) | 600 | Eu4H8Cl4O8 | 11.992 | 30 | −301.95085 | −0.007 | 0.0326 |
| VASP | r2scan+rvv10 (spin) | 500 | Eu4H8Cl4O8 | 11.992 | 12 | −301.87530 |  | 0.0712 |
| VASP | r2scan+rvv10 (spin) | 500 | Eu4H8Cl4O8 | 11.992 | 12 | −301.87499 |  | 0.0681 |
| VASP | r2scan+rvv10 (spin) | 500 | Eu4H8Cl4O8 | 11.992 | 12 | −301.87337 |  | 0.0773 |
| VASP | r2scan+rvv10 (spin) | 600 | Eu4H8Cl4O8 | 11.992 | 22 | −301.95010 | −0.681 | 0.0337 |
